# A shear to the peak of the stress for EuNb2CrO8: Eu3Nb4CrO16

Its self-consistent runs, the preliminary ones and those for corrections included. Energies and band edges depend on the program, functional, cutoff and k-points. A gap that is reported also takes in k-points off these meshes. This build of our DFT code has its own zero of energy, so its totals and levels can't be compared with an earlier build's, and its gaps can differ too
| Program | Functional | Cutoff (eV) | Cell | Å³/atom | k-points | Energy (eV) | Band edges on its mesh (eV) | Pressure (GPa) | Largest force (eV/Å) |
| --- | --- | --- | --- | --- | --- | --- | --- | --- | --- |
| Our DFT code | r2scan+rvv10 (spin) | 500 | Eu2Cr2Nb4O16 | 11.594 | 14 | −242.71320 | −4.3497 −4.3133 | −0.176 | 0.0838 |
| Our DFT code | r2scan+rvv10 (spin) | 500 | Eu2Cr2Nb4O16 | 11.581 | 48 | −242.71478 | −4.3526 −4.3226 | −0.005 | 0.0042 |
| Our DFT code | r2scan+rvv10 (spin) | 500 | Eu2Cr2Nb4O16 | 11.581 | 100 | −242.71478 | −4.3483 −4.3199 | −0.005 | 0.0042 |
| Our DFT code | r2scan+rvv10 (spin) | 500 | Eu2Cr2Nb4O16 | 11.581 | 127 | −242.70414 | −4.3489 −4.3214 | 0.008 | 0.0010 |
| Our DFT code | r2scan+rvv10 (spin) | 500 | Eu2Cr2Nb4O16 | 11.697 | 127 | −242.68332 | −4.3831 −4.3679 | −1.552 | 0.0008 |
| Our DFT code | r2scan+rvv10 (spin) | 500 | Eu2Cr2Nb4O16 | 11.697 | 127 | −242.67482 | −4.3836 −4.3650 | −1.928 | 0.0021 |
| Our DFT code | r2scan+rvv10 (spin) | 500 | Eu2Cr2Nb4O16 | 11.697 | 127 | −242.67957 | −4.3932 −4.3734 | −1.862 | 0.0026 |
| Our DFT code | r2scan+rvv10 (spin) | 500 | Eu2Cr2Nb4O16 | 11.581 | 127 | −242.69866 | −4.3490 −4.3214 | 0.016 | 0.0016 |
| Our DFT code | r2scan+rvv10 (spin) | 500 | Eu2Cr2Nb4O16 | 11.581 | 127 | −242.69515 | −4.3360 −4.3122 | −0.073 | 0.0020 |
| Our DFT code | r2scan+rvv10 (spin) | 500 | Eu2Cr2Nb4O16 | 11.581 | 127 | −242.70430 | −4.3493 −4.3217 | −0.000 | 0.0017 |
| Our DFT code | r2scan+rvv10 (spin) | 500 | Eu2Cr2Nb4O16 | 11.582 | 127 | −242.54764 | −4.3519 −4.3170 | 0.265 | 0.0004 |
| Our DFT code | r2scan+rvv10 (spin) | 500 | Eu2Cr2Nb4O16 | 11.601 | 127 | −242.54847 | −4.3585 −4.3254 | −0.003 | 0.0018 |
| Our DFT code | r2scan+rvv10 (spin) | 500 | Eu2Cr2Nb4O16 | 11.627 | 127 | −242.06946 | −4.3702 −4.3144 | 0.551 | 0.0056 |
| Our DFT code | r2scan+rvv10 (spin) | 500 | Eu2Cr2Nb4O16 | 11.663 | 127 | −242.07430 | −4.3820 −4.3298 | 0.046 | 0.0046 |
| Our DFT code | r2scan+rvv10 (spin) | 500 | Eu2Cr2Nb4O16 | 11.667 | 127 | −242.07482 | −4.3831 −4.3315 | 0.007 | 0.0082 |
| Our DFT code | r2scan+rvv10 (spin) | 500 | Eu2Cr2Nb4O16 | 11.734 | 127 | −241.36602 | −4.3999 −4.3161 | 0.600 | 0.0059 |
| Our DFT code | r2scan+rvv10 (spin) | 500 | Eu2Cr2Nb4O16 | 11.793 | 127 | −241.38318 | −4.4090 −4.3360 | −0.007 | 0.0094 |
| Our DFT code | r2scan+rvv10 (spin) | 500 | Eu2Cr2Nb4O16 | 11.789 | 127 | −241.38108 | −4.4101 −4.3359 | 0.041 | 0.0046 |
| Our DFT code | r2scan+rvv10 (spin) | 500 | Eu2Cr2Nb4O16 | 11.910 | 127 | −240.61669 | −4.4394 −4.3325 | 0.220 | 0.0051 |
| Our DFT code | r2scan+rvv10 (spin) | 500 | Eu2Cr2Nb4O16 | 11.945 | 61 | −240.64559 | −4.4428 −4.3302 | 0.105 | 0.0064 |
| Our DFT code | r2scan+rvv10 (spin) | 500 | Eu2Cr2Nb4O16 | 11.996 | 61 | −240.67860 | −4.4415 −4.3347 | 0.252 | 0.0096 |
| Our DFT code | r2scan+rvv10 (spin) | 500 | Eu2Cr2Nb4O16 | 12.033 | 61 | −240.69636 | −4.4488 −4.3437 | 0.241 | 0.0049 |
| Our DFT code | r2scan+rvv10 (spin) | 500 | Eu2Cr2Nb4O16 | 12.219 | 61 | −240.74237 | −4.4895 −4.3983 | −0.458 | 0.0091 |
| Our DFT code | r2scan+rvv10 (spin) | 500 | Eu2Cr2Nb4O16 | 12.219 | 127 | −240.74236 | −4.4834 −4.3979 | −0.458 | 0.0091 |
| Our DFT code | r2scan+rvv10 (spin) | 500 | Eu2Cr2Nb4O16 | 12.088 | 127 | −240.72030 | −4.4588 −4.3667 | 0.104 | 0.0033 |
| Our DFT code | r2scan+rvv10 (spin) | 500 | Eu2Cr2Nb4O16 | 12.104 | 127 | −240.72530 | −4.4622 −4.3717 | 0.025 | 0.0027 |
| Our DFT code | r2scan+rvv10 (spin) | 500 | Eu2Cr2Nb4O16 | 11.728 | 127 | −241.74765 | −4.3973 −4.3346 | −0.069 | 0.0040 |
| Our DFT code | r2scan+rvv10 (spin) | 500 | Eu2Cr2Nb4O16 | 11.720 | 127 | −241.74658 | −4.3969 −4.3324 | 0.030 | 0.0056 |
| Our DFT code | r2scan+rvv10 (spin) | 500 | Eu2Cr2Nb4O16 | 11.947 | 127 | −241.03047 | −4.4383 −4.3612 | 0.002 | 0.0014 |
| Our DFT code | r2scan+rvv10 (spin) | 500 | Eu2Cr2Nb4O16 | 11.943 | 127 | −241.03038 | −4.4377 −4.3612 | −0.019 | 0.0042 |
| Our DFT code | r2scan+rvv10 (spin) | 500 | Eu2Cr2Nb4O16 | 11.937 | 127 | −241.02840 | −4.4369 −4.3603 | −0.029 | 0.0054 |
| Our DFT code | r2scan+rvv10 (spin) | 500 | Eu2Cr2Nb4O16 | 11.755 | 127 | −241.56745 | −4.4041 −4.3349 | 0.010 | 0.0051 |
| Our DFT code | r2scan+rvv10 (spin) | 500 | Eu2Cr2Nb4O16 | 11.863 | 127 | −241.20263 | −4.4229 −4.3488 | −0.059 | 0.0122 |
